# The study of a defect in HSE06 for S1: CsZnCuF4

Its self-consistent runs, the preliminary ones and those for corrections included. Energies and band edges depend on the cutoff and k-points, and different programs and functionals share no zero. A gap that is reported also takes in k-points off these meshes
| Program | Functional | Cutoff (eV) | Cell | Å³/atom | k-points | Energy (eV) | Band edges on its mesh (eV) | Pressure (GPa) | Largest force (eV/Å) |
| --- | --- | --- | --- | --- | --- | --- | --- | --- | --- |
| Our DFT code | r2scan+rvv10 | 500 | Cs4Cu4Zn4F16 | 16.087 | 10 | −75522.70652 | 5.9349 7.7145 | −0.192 | 0.0276 |
| Our DFT code | r2scan+rvv10 | 500 | Cs4Cu4Zn4F16 | 16.055 | 10 | −75522.70760 | 5.9593 7.7485 | 0.003 | 0.0029 |
| Our DFT code | r2scan+rvv10 | 500 | Cs4Cu4Zn4F16 | 16.055 | 30 | −75522.70753 | 5.9593 7.7485 | 0.003 | 0.0029 |
| Our DFT code | r2scan (the frozen core as stored) | 500 | Cs4Cu4Zn4F16 | 16.055 | 10 | −75545.79896 | 5.9842 7.8013 | 1.135 | 0.0079 |
| Our DFT code | r2scan (the frozen core as stored) | 500 | Cs4Cu4Zn4F16 | 16.055 | 30 | −75545.79889 | 5.9842 7.8013 | 1.135 | 0.0079 |
| Our DFT code | r2scan (the frozen core as stored) | 500 | Cs4Cu4Zn4F16 | 16.055 | 30 | −75545.79889 | 5.9842 7.8013 |  |  |
| Our DFT code | hse06 (the frozen core as stored) | 500 | Cs4Cu4Zn4F16 | 16.055 | 8 | −75421.74500 | 5.0482 8.2333 |  |  |
| Our DFT code | r2scan (the frozen core as stored) | 500 | Cs4Cu4Zn4F16 | 16.055 | 18 | −75545.79888 | 5.9842 7.8013 | 1.135 | 0.0079 |
| VASP | r2scan | 420 | Cs4Cu4Zn4F16 | 16.055 | 18 | −293.28444 |  | −2.297 | 0.1243 |
| VASP | r2scan+rvv10 | 420 | Cs4Cu4Zn4F16 | 16.055 | 18 | −285.00852 |  | −3.375 | 0.1340 |
| Our DFT code | r2scan | 500 | Cs4Cu4Zn4F16 | 16.055 | 10 | −75545.79621 | 5.9844 7.8018 | 1.143 | 0.0077 |
| Our DFT code | r2scan | 500 | Cs4Cu4Zn4F16 | 16.055 | 30 | −75545.79613 | 5.9845 7.8018 | 1.143 | 0.0077 |
| Our DFT code | r2scan | 500 | Cs4Cu4Zn4F16 | 16.055 | 10 | −75545.79621 | 5.9844 7.8018 |  |  |
| Our DFT code | r2scan | 500 | Cs4Cu4Zn4F16 | 16.055 | 19 | −75545.79608 | 5.9845 7.8018 |  |  |

Its other runs
| Program | Run | Functional | Cutoff or basis | Atoms | k-mesh | Charge | Energy (eV) | Levels round the gap (eV) |
| --- | --- | --- | --- | --- | --- | --- | --- | --- |
| VASP | supercell | pbesol | 300 eV | 56 | one point |  | −232.33311 | 1.233 1.320 3.114 3.594 |
| VASP | supercell | pbesol | 300 eV | 57 | one point | -1 | −235.22561 | 1.514 1.578 3.175 3.587 |
| VASP | supercell | pbesol | 300 eV | 57 | one point | -1 | −235.03536 | 1.650 1.822 3.186 3.678 |
| VASP | supercell | pbesol | 300 eV | 57 | one point | +1 | −237.64143 | 0.854 0.883 0.889 2.978 |
| VASP | supercell | pbesol | 300 eV | 57 | one point | +1 | −237.64022 | 0.849 0.879 0.886 2.973 |
| VASP | supercell | pbesol | 300 eV | 57 | one point | +1 | −237.84084 | 0.883 0.966 0.987 2.994 |
| VASP | supercell | pbesol | 300 eV | 57 | one point | +1 | −237.89257 | 1.036 1.039 1.086 3.071 |
| VASP | supercell | pbesol | 300 eV | 57 | one point | +1 | −237.08621 | 0.868 0.907 0.929 3.023 |
| VASP | supercell | pbesol | 300 eV | 57 | one point | +1 | −237.86567 | 0.689 0.716 2.912 3.267; 0.984 1.046 1.079 1.092 |
| VASP | supercell | pbesol | 300 eV | 57 | one point |  | −236.67377 | 1.057 1.196 3.028 3.386; 1.270 1.299 1.311 3.101 |
| VASP | supercell | pbesol | 300 eV | 57 | one point |  | −236.86443 | 1.219 1.324 3.080 3.453; 1.320 1.426 1.651 3.112 |
| VASP | supercell | r2scan+rvv10 | 420 eV | 56 | one point |  | −570.02965 | 1.009 1.110 3.178 3.626 |
| VASP | supercell | r2scan+rvv10 | 420 eV | 57 | one point | -1 | −574.33401 | 1.331 1.379 3.257 3.632 |
| VASP | supercell | r2scan+rvv10 | 420 eV | 57 | one point | +1 | −576.52644 | 0.658 0.779 0.799 3.042 |
| VASP | supercell | r2scan+rvv10 | 420 eV | 57 | one point |  | −575.90085 | 0.998 1.104 3.128 3.466; 1.101 1.412 1.696 3.168 |
